# A pull to the peak of the stress for F1-1: Cd5Bi6PbO18F6

Its self-consistent runs, the preliminary ones and those for corrections included. Energies and band edges depend on the cutoff and k-points, and different programs and functionals share no zero. A gap that is reported also takes in k-points off these meshes
| Program | Functional | Cutoff (eV) | Cell | Å³/atom | k-points | Energy (eV) | Band edges on its mesh (eV) | Pressure (GPa) | Largest force (eV/Å) |
| --- | --- | --- | --- | --- | --- | --- | --- | --- | --- |
| Our DFT code | r2scan+rvv10 (spin) | 500 | Pb1Bi6Cd5O18F6 | 15.185 | 13 | −142766.88771 | 7.0669 8.8322 | −0.394 | 0.1718 |
| Our DFT code | r2scan+rvv10 (spin) | 500 | Pb1Bi6Cd5O18F6 | 15.120 | 13 | −142766.90016 | 7.1314 8.9751 | 0.001 | 0.0009 |
| Our DFT code | r2scan+rvv10 (spin) | 500 | Pb1Bi6Cd5O18F6 | 15.120 | 43 | −142766.90003 | 7.1436 8.9721 | 0.001 | 0.0010 |
| Our DFT code | r2scan+rvv10 (spin) | 500 | Pb1Bi6Cd5O18F6 | 15.186 | 16 | −142766.88528 | 7.0774 8.9350 | −0.320 | 0.0017 |
| Our DFT code | r2scan+rvv10 (spin) | 500 | Pb1Bi6Cd5O18F6 | 15.338 | 16 | −142766.87015 | 6.9202 8.8041 | −0.838 | 0.0014 |
| Our DFT code | r2scan+rvv10 (spin) | 500 | Pb1Bi6Cd5O18F6 | 15.338 | 16 | −142766.87035 | 6.9268 8.8084 | −0.808 | 0.0023 |
| Our DFT code | r2scan+rvv10 (spin) | 500 | Pb1Bi6Cd5O18F6 | 15.185 | 16 | −142766.87774 | 7.0764 8.9394 | −0.182 | 0.0015 |
| Our DFT code | r2scan+rvv10 (spin) | 500 | Pb1Bi6Cd5O18F6 | 15.185 | 16 | −142766.87648 | 7.0836 8.9489 | −0.301 | 0.0014 |
| Our DFT code | r2scan+rvv10 (spin) | 500 | Pb1Bi6Cd5O18F6 | 15.185 | 16 | −142766.87769 | 7.0758 8.9341 | −0.271 | 0.0022 |
| Our DFT code | r2scan+rvv10 (spin) | 500 | Pb1Bi6Cd5O18F6 | 15.172 | 16 | −142766.88547 | 7.0900 8.9454 | −0.284 | 0.0013 |
| Our DFT code | r2scan+rvv10 (spin) | 500 | Pb1Bi6Cd5O18F6 | 15.319 | 16 | −142766.68437 | 6.9629 8.8631 | −1.034 | 0.0019 |
| Our DFT code | r2scan+rvv10 (spin) | 500 | Pb1Bi6Cd5O18F6 | 15.314 | 16 | −142766.68481 | 6.9711 8.8664 | −1.024 | 0.0008 |
| Our DFT code | r2scan+rvv10 (spin) | 500 | Pb1Bi6Cd5O18F6 | 15.479 | 16 | −142766.12433 | 6.8852 8.7474 | −1.871 | 0.0068 |
| Our DFT code | r2scan+rvv10 (spin) | 500 | Pb1Bi6Cd5O18F6 | 15.451 | 16 | −142766.12572 | 6.9107 8.7685 | −1.790 | 0.0107 |
| Our DFT code | r2scan+rvv10 (spin) | 500 | Pb1Bi6Cd5O18F6 | 15.562 | 16 | −142765.34398 | 6.8749 8.6054 | −2.341 | 0.0105 |
| Our DFT code | r2scan+rvv10 (spin) | 500 | Pb1Bi6Cd5O18F6 | 15.560 | 16 | −142765.34652 | 6.8758 8.6037 | −2.312 | 0.0096 |
| Our DFT code | r2scan+rvv10 (spin) | 500 | Pb1Bi6Cd5O18F6 | 15.641 | 16 | −142764.43983 | 6.8690 8.4676 | −2.309 | 0.0144 |
| Our DFT code | r2scan+rvv10 (spin) | 500 | Pb1Bi6Cd5O18F6 | 15.736 | 16 | −142764.45652 | 6.7750 8.3907 | −2.477 | 0.0045 |
| Our DFT code | r2scan+rvv10 (spin) | 500 | Pb1Bi6Cd5O18F6 | 15.751 | 16 | −142764.46005 | 6.7507 8.3843 | −2.499 | 0.0126 |
| Our DFT code | r2scan+rvv10 (spin) | 500 | Pb1Bi6Cd5O18F6 | 15.746 | 16 | −142764.46120 | 6.7537 8.3895 | −2.493 | 0.0098 |
| Our DFT code | r2scan+rvv10 (spin) | 500 | Pb1Bi6Cd5O18F6 | 15.900 | 16 | −142763.66949 | 6.6840 8.3549 | −2.673 | 0.0048 |
| Our DFT code | r2scan+rvv10 (spin) | 500 | Pb1Bi6Cd5O18F6 | 15.661 | 16 | −142763.72160 | 6.9844 8.5540 | −2.104 | 0.0110 |
| Our DFT code | r2scan+rvv10 (spin) | 500 | Pb1Bi6Cd5O18F6 | 15.747 | 16 | −142763.72719 | 6.8828 8.4815 | −2.309 | 0.0100 |
| Our DFT code | r2scan+rvv10 (spin) | 500 | Pb1Bi6Cd5O18F6 | 15.657 | 16 | −142764.90813 | 6.8220 8.4955 | −2.425 | 0.0041 |
| Our DFT code | r2scan+rvv10 (spin) | 500 | Pb1Bi6Cd5O18F6 | 15.755 | 16 | −142764.09726 | 6.7928 8.4743 | −2.643 | 0.0113 |
| Our DFT code | r2scan+rvv10 (spin) | 500 | Pb1Bi6Cd5O18F6 | 15.550 | 16 | −142764.13111 | 7.0412 8.6353 | −2.087 | 0.0054 |
| Our DFT code | r2scan+rvv10 (spin) | 500 | Pb1Bi6Cd5O18F6 | 15.626 | 16 | −142764.13804 | 6.9479 8.5682 | −2.249 | 0.0129 |
| Our DFT code | r2scan+rvv10 (spin) | 500 | Pb1Bi6Cd5O18F6 | 15.648 | 16 | −142764.14019 | 6.9235 8.5445 | −2.281 | 0.0086 |
| Our DFT code | r2scan+rvv10 (spin) | 500 | Pb1Bi6Cd5O18F6 | 15.650 | 16 | −142764.14158 | 6.9203 8.5378 | −2.277 | 0.0093 |
| Our DFT code | r2scan+rvv10 (spin) | 500 | Pb1Bi6Cd5O18F6 | 15.703 | 16 | −142764.68576 | 6.7887 8.4410 | −2.457 | 0.0055 |
| Our DFT code | r2scan+rvv10 (spin) | 500 | Pb1Bi6Cd5O18F6 | 15.705 | 16 | −142764.30639 | 6.8214 8.5155 | −2.667 | 0.0114 |
| Our DFT code | r2scan+rvv10 (spin) | 500 | Pb1Bi6Cd5O18F6 | 15.489 | 16 | −142764.33393 | 7.0687 8.6935 | −2.065 | 0.0113 |
| Our DFT code | r2scan+rvv10 (spin) | 500 | Pb1Bi6Cd5O18F6 | 15.560 | 16 | −142764.33825 | 6.9804 8.6302 | −2.244 | 0.0096 |
